# Tests for magnetic moments: SrEuCdSe3O9

The nominal charges in SrEuCdSe3O9 are Sr +2, Eu +2, Cd +2, Se +4 and O -2.

Our DFT code, spin-polarised r²SCAN+U with U in eV of Eu 2.32 (matched to HSE06), polymorph F2 (state F2-1), seeded moments: free atoms (some lines and columns)
Crystal: 60 atoms, lattice volume = 882.429 Å³
Starting moments: Σ|m| = 28 μB on 4 of 60 sites
SCF iter   1: F=-163035.971525 eV  dr2=5.79e3  M=1.308 μB ∫|m|=2.160 μB
SCF iter   2: F=-164266.751416 eV  dr2=3.89e3  M=2.519 μB ∫|m|=2.817 μB
SCF iter  23: F=-167491.451761 eV  dr2=1.10e3  M=14.000 μB ∫|m|=14.194 μB
SCF iter  45: F=-168628.392440 eV  dr2=1.17e-5  M=28.000 μB ∫|m|=28.426 μB
SCF converged after 45 iterations
Magnetization: 28.0000 μB (312.0000 up, 284.0000 down)
Absolute magnetization: 28.4265 μB (∫|ρ↑−ρ↓|, with the PAW one-centre terms)
E sigma→0 (E₀):  -168628.392440 eV

Our DFT code, spin-polarised r²SCAN+U with U in eV of Eu 2.32 (matched to HSE06), polymorph F2 (state F2-1), seeded moments: nominal charges (some lines and columns)
Crystal: 60 atoms, lattice volume = 882.429 Å³
Starting moments: Σ|m| = 26.6 μB on 4 of 60 sites
SCF iter   1: dr2=5.74e3  M=0.994 μB ∫|m|=2.253 μB
SCF iter   2: dr2=3.88e3  M=2.265 μB ∫|m|=2.731 μB
SCF iter   8: dr2=2.17e1  M=28.000 μB ∫|m|=28.651 μB
SCF iter  14: F=-168628.392442 eV  dr2=2.46e-6  M=28.000 μB ∫|m|=28.426 μB
SCF converged after 14 iterations
Magnetization: 28.0000 μB (312.0000 up, 284.0000 down)
Absolute magnetization: 28.4272 μB (∫|ρ↑−ρ↓|, with the PAW one-centre terms)
E sigma→0 (E₀):  -168628.392442 eV

Our DFT code, spin-polarised r²SCAN+U with U in eV of Eu 2.32 (matched to HSE06), polymorph F2 (state F2-1), seeded moments: last state (some lines and columns)
Crystal: 60 atoms, lattice volume = 882.429 Å³
Starting moments: Σ|m| = 27.88 μB on 4 of 60 sites
SCF iter   1: dr2=5.75e3  M=1.127 μB ∫|m|=2.282 μB
SCF iter   2: dr2=3.88e3  M=2.370 μB ∫|m|=2.849 μB
SCF iter   8: dr2=2.48e1  M=28.000 μB ∫|m|=28.650 μB
SCF iter  14: F=-168628.392443 eV  dr2=1.02e-6  M=28.000 μB ∫|m|=28.426 μB
SCF converged after 14 iterations
Magnetization: 28.0000 μB (312.0000 up, 284.0000 down)
Absolute magnetization: 28.4275 μB (∫|ρ↑−ρ↓|, with the PAW one-centre terms)
E sigma→0 (E₀):  -168628.392443 eV

Our DFT code, spin-polarised r²SCAN+U with U in eV of Eu 2.04 (matched to HSE06), polymorph F3 (state F3-27), seeded moments: free atoms (some lines and columns)
Crystal: 60 atoms, lattice volume = 880.102 Å³
Starting moments: Σ|m| = 28 μB on 4 of 60 sites
SCF iter   1: F=-139613.736517 eV  dr2=2.97e4  M=1.350 μB ∫|m|=2.136 μB
SCF iter   2: F=-163081.344389 eV  dr2=5.12e3  M=1.525 μB ∫|m|=1.937 μB
SCF iter  24: F=-167906.982381 eV  dr2=7.34e2  M=21.823 μB ∫|m|=22.480 μB
SCF iter  46: F=-168628.264514 eV  dr2=3.96e-5  M=28.000 μB ∫|m|=28.411 μB
SCF converged after 46 iterations
Magnetization: 28.0000 μB (312.0000 up, 284.0000 down)
Absolute magnetization: 28.4117 μB (∫|ρ↑−ρ↓|, with the PAW one-centre terms)
E sigma→0 (E₀):  -168628.264514 eV

Our DFT code, spin-polarised r²SCAN+U with U in eV of Eu 2.04 (matched to HSE06), polymorph F3 (state F3-27), seeded moments: nominal charges (some lines and columns)
Crystal: 60 atoms, lattice volume = 880.102 Å³
Starting moments: Σ|m| = 26.6 μB on 4 of 60 sites
SCF iter   1: dr2=2.97e4  M=1.293 μB ∫|m|=2.047 μB
SCF iter   2: dr2=1.16e4  M=21.427 μB ∫|m|=22.001 μB
SCF iter  36: F=-168534.756843 eV  dr2=9.71e1  M=23.717 μB ∫|m|=26.836 μB
SCF iter  70: F=-168628.264516 eV  dr2=2.88e-5  M=28.000 μB ∫|m|=28.411 μB
SCF converged after 70 iterations
Magnetization: 28.0000 μB (312.0000 up, 284.0000 down)
Absolute magnetization: 28.4116 μB (∫|ρ↑−ρ↓|, with the PAW one-centre terms)
E sigma→0 (E₀):  -168628.264516 eV

Our DFT code, spin-polarised r²SCAN+U with U in eV of Eu 2.04 (matched to HSE06), polymorph F3 (state F3-27), seeded moments: last state (some lines and columns)
Crystal: 60 atoms, lattice volume = 880.102 Å³
Starting moments: Σ|m| = 27.84 μB on 4 of 60 sites
SCF iter   1: dr2=2.97e4  M=1.357 μB ∫|m|=2.145 μB
SCF iter   2: dr2=5.11e3  M=1.594 μB ∫|m|=1.966 μB
SCF iter  28: F=-168380.015093 eV  dr2=2.54e2  M=26.278 μB ∫|m|=27.315 μB
SCF iter  54: F=-168628.264516 eV  dr2=2.88e-5  M=28.000 μB ∫|m|=28.412 μB
SCF converged after 54 iterations
Magnetization: 28.0000 μB (312.0000 up, 284.0000 down)
Absolute magnetization: 28.4124 μB (∫|ρ↑−ρ↓|, with the PAW one-centre terms)
E sigma→0 (E₀):  -168628.264516 eV

Our DFT code, spin-polarised r²SCAN+U with U in eV of Eu 1.98 (matched to HSE06), polymorph S688, seeded moments: free atoms (some lines and columns)
Crystal: 60 atoms, lattice volume = 870.298 Å³
Starting moments: Σ|m| = 28 μB on 4 of 60 sites
SCF iter   1: F=-168265.320605 eV  dr2=4.26e2  M=21.783 μB ∫|m|=22.796 μB
SCF iter   2: F=-166892.473266 eV  dr2=1.66e3  M=8.097 μB ∫|m|=9.399 μB
SCF iter  10: F=-168066.820907 eV  dr2=5.60e2  M=21.162 μB ∫|m|=21.666 μB
SCF iter  18: F=-168628.268282 eV  dr2=2.36e-6  M=14.000 μB ∫|m|=28.356 μB
SCF converged after 18 iterations
Magnetization: 14.0000 μB (305.0000 up, 291.0000 down)
Absolute magnetization: 28.3589 μB (∫|ρ↑−ρ↓|, with the PAW one-centre terms)
E sigma→0 (E₀):  -168628.268282 eV

Our DFT code, spin-polarised r²SCAN+U with U in eV of Eu 1.98 (matched to HSE06), polymorph S688, seeded moments: nominal charges (some lines and columns)
Crystal: 60 atoms, lattice volume = 870.298 Å³
Starting moments: Σ|m| = 26.6 μB on 4 of 60 sites
SCF iter   1: dr2=4.45e2  M=21.446 μB ∫|m|=22.484 μB
SCF iter   2: dr2=2.39e2  M=24.109 μB ∫|m|=25.177 μB
SCF iter  22: F=-168606.915494 eV  dr2=2.25e1  M=27.019 μB ∫|m|=27.478 μB
SCF iter  43: F=-168628.269294 eV  dr2=3.47e-6  M=28.000 μB ∫|m|=28.426 μB
SCF converged after 43 iterations
Magnetization: 28.0000 μB (312.0000 up, 284.0000 down)
Absolute magnetization: 28.4269 μB (∫|ρ↑−ρ↓|, with the PAW one-centre terms)
E sigma→0 (E₀):  -168628.269294 eV

Our DFT code, spin-polarised r²SCAN+U with U in eV of Eu 1.98 (matched to HSE06), polymorph S688, seeded moments: last state (some lines and columns)
Crystal: 60 atoms, lattice volume = 870.298 Å³
Starting moments: Σ|m| = 27.81 μB on 4 of 60 sites
SCF iter   1: dr2=4.05e2  M=21.997 μB ∫|m|=23.107 μB
SCF iter   2: dr2=1.39e3  M=11.543 μB ∫|m|=12.760 μB
SCF iter  14: F=-168625.447558 eV  dr2=3.15e0  M=28.000 μB ∫|m|=28.444 μB
SCF iter  27: F=-168628.269286 eV  dr2=3.30e-5  M=28.000 μB ∫|m|=28.426 μB
SCF converged after 27 iterations
Magnetization: 28.0000 μB (312.0000 up, 284.0000 down)
Absolute magnetization: 28.4268 μB (∫|ρ↑−ρ↓|, with the PAW one-centre terms)
E sigma→0 (E₀):  -168628.269286 eV

Our DFT code, spin-polarised r²SCAN+U with U in eV of Eu 2.32 (matched to HSE06), polymorph S790 (state S776), seeded moments: free atoms (some lines and columns)
Crystal: 60 atoms, lattice volume = 873.788 Å³
Starting moments: Σ|m| = 28 μB on 4 of 60 sites
SCF iter   1: F=-165788.586859 eV  dr2=2.96e3  M=7.105 μB ∫|m|=8.518 μB
SCF iter   2: F=-164671.879837 eV  dr2=3.66e3  M=1.235 μB ∫|m|=2.345 μB
SCF iter  13: F=-168627.302232 eV  dr2=1.37e0  M=28.000 μB ∫|m|=28.429 μB
SCF iter  25: F=-168628.194263 eV  dr2=3.36e-6  M=28.000 μB ∫|m|=28.437 μB
SCF converged after 25 iterations
Magnetization: 28.0000 μB (312.0000 up, 284.0000 down)
Absolute magnetization: 28.4373 μB (∫|ρ↑−ρ↓|, with the PAW one-centre terms)
E sigma→0 (E₀):  -168628.194263 eV

Our DFT code, spin-polarised r²SCAN+U with U in eV of Eu 2.32 (matched to HSE06), polymorph S790 (state S776), seeded moments: nominal charges (some lines and columns)
Crystal: 60 atoms, lattice volume = 873.788 Å³
Starting moments: Σ|m| = 26.6 μB on 4 of 60 sites
SCF iter   1: dr2=2.95e3  M=7.097 μB ∫|m|=8.444 μB
SCF iter   2: dr2=3.66e3  M=1.197 μB ∫|m|=2.257 μB
SCF iter  13: F=-168627.524412 eV  dr2=1.02e0  M=28.000 μB ∫|m|=28.411 μB
SCF iter  25: F=-168628.194262 eV  dr2=3.03e-6  M=28.000 μB ∫|m|=28.436 μB
SCF converged after 25 iterations
Magnetization: 28.0000 μB (312.0000 up, 284.0000 down)
Absolute magnetization: 28.4373 μB (∫|ρ↑−ρ↓|, with the PAW one-centre terms)
E sigma→0 (E₀):  -168628.194262 eV

Our DFT code, spin-polarised r²SCAN+U with U in eV of Eu 2.32 (matched to HSE06), polymorph S790 (state S776), seeded moments: last state (some lines and columns)
Crystal: 60 atoms, lattice volume = 873.788 Å³
Starting moments: Σ|m| = 27.88 μB on 4 of 60 sites
SCF iter   1: dr2=2.95e3  M=7.111 μB ∫|m|=8.545 μB
SCF iter   2: dr2=3.66e3  M=1.230 μB ∫|m|=2.349 μB
SCF iter  14: F=-168627.861216 eV  dr2=4.38e-1  M=28.000 μB ∫|m|=28.446 μB
SCF iter  26: F=-168628.194263 eV  dr2=1.03e-6  M=28.000 μB ∫|m|=28.436 μB
SCF converged after 26 iterations
Magnetization: 28.0000 μB (312.0000 up, 284.0000 down)
Absolute magnetization: 28.4373 μB (∫|ρ↑−ρ↓|, with the PAW one-centre terms)
E sigma→0 (E₀):  -168628.194263 eV

Our DFT code, spin-polarised r²SCAN+U with U in eV of Eu 2.35 (matched to HSE06), polymorph S803, seeded moments: free atoms (some lines and columns)
Crystal: 60 atoms, lattice volume = 865.942 Å³
Starting moments: Σ|m| = 28 μB on 4 of 60 sites
SCF iter   1: F=-167145.198395 eV  dr2=1.54e3  M=14.338 μB ∫|m|=15.564 μB
SCF iter   2: F=-165331.579246 eV  dr2=3.10e3  M=0.000 μB ∫|m|=2.163 μB
SCF iter   9: F=-168628.099807 eV  dr2=8.38e-2  M=28.000 μB ∫|m|=28.434 μB
SCF iter  17: F=-168628.135535 eV  dr2=4.38e-6  M=28.000 μB ∫|m|=28.436 μB
SCF converged after 17 iterations
Magnetization: 28.0000 μB (312.0000 up, 284.0000 down)
Absolute magnetization: 28.4373 μB (∫|ρ↑−ρ↓|, with the PAW one-centre terms)
E sigma→0 (E₀):  -168628.135535 eV

Our DFT code, spin-polarised r²SCAN+U with U in eV of Eu 2.35 (matched to HSE06), polymorph S803, seeded moments: nominal charges (some lines and columns)
Crystal: 60 atoms, lattice volume = 865.942 Å³
Starting moments: Σ|m| = 26.6 μB on 4 of 60 sites
SCF iter   1: dr2=1.54e3  M=14.316 μB ∫|m|=15.483 μB
SCF iter   2: dr2=3.09e3  M=0.000 μB ∫|m|=2.079 μB
SCF iter   9: dr2=8.00e-2  M=28.000 μB ∫|m|=28.428 μB
SCF iter  17: F=-168628.135536 eV  dr2=4.48e-6  M=28.000 μB ∫|m|=28.436 μB
SCF converged after 17 iterations
Magnetization: 28.0000 μB (312.0000 up, 284.0000 down)
Absolute magnetization: 28.4371 μB (∫|ρ↑−ρ↓|, with the PAW one-centre terms)
E sigma→0 (E₀):  -168628.135536 eV

Our DFT code, spin-polarised r²SCAN+U with U in eV of Eu 2.35 (matched to HSE06), polymorph S803, seeded moments: last state (some lines and columns)
Crystal: 60 atoms, lattice volume = 865.942 Å³
Starting moments: Σ|m| = 27.88 μB on 4 of 60 sites
SCF iter   1: dr2=1.54e3  M=14.363 μB ∫|m|=15.611 μB
SCF iter   2: dr2=3.09e3  M=0.000 μB ∫|m|=2.169 μB
SCF iter   9: dr2=7.88e-2  M=28.000 μB ∫|m|=28.429 μB
SCF iter  17: F=-168628.135535 eV  dr2=4.94e-6  M=28.000 μB ∫|m|=28.436 μB
SCF converged after 17 iterations
Magnetization: 28.0000 μB (312.0000 up, 284.0000 down)
Absolute magnetization: 28.4371 μB (∫|ρ↑−ρ↓|, with the PAW one-centre terms)
E sigma→0 (E₀):  -168628.135535 eV

Our DFT code, spin-polarised r²SCAN+U with U in eV of Eu 8.31, polymorph S876, seeded moments: free atoms (some lines and columns)
Crystal: 60 atoms, lattice volume = 877.572 Å³
Starting moments: Σ|m| = 28 μB on 4 of 60 sites
SCF iter   1: F=-168559.382621 eV  dr2=1.35e2  M=28.000 μB ∫|m|=29.030 μB
SCF iter   2: F=-168600.193825 eV  dr2=5.35e1  M=28.000 μB ∫|m|=28.679 μB
SCF iter  10: F=-168627.315447 eV  dr2=6.95e-5  M=28.000 μB ∫|m|=28.518 μB
SCF iter  19: F=-168627.355382 eV  dr2=2.31e-7  M=28.000 μB ∫|m|=28.504 μB
SCF converged after 19 iterations
Magnetization: 28.0000 μB (312.0000 up, 284.0000 down)
Absolute magnetization: 28.5043 μB (∫|ρ↑−ρ↓|, with the PAW one-centre terms)
E sigma→0 (E₀):  -168627.355382 eV

Our DFT code, spin-polarised r²SCAN+U with U in eV of Eu 8.31, polymorph S876, seeded moments: nominal charges (some lines and columns)
Crystal: 60 atoms, lattice volume = 877.572 Å³
Starting moments: Σ|m| = 26.6 μB on 4 of 60 sites
SCF iter   1: dr2=1.35e2  M=28.000 μB ∫|m|=28.971 μB
SCF iter   2: dr2=5.35e1  M=28.000 μB ∫|m|=28.673 μB
SCF iter  10: F=-168627.312494 eV  dr2=6.42e-5  M=28.000 μB ∫|m|=28.516 μB
SCF iter  18: F=-168627.355382 eV  dr2=4.69e-7  M=28.000 μB ∫|m|=28.504 μB
SCF converged after 18 iterations
Magnetization: 28.0000 μB (312.0000 up, 284.0000 down)
Absolute magnetization: 28.5043 μB (∫|ρ↑−ρ↓|, with the PAW one-centre terms)
E sigma→0 (E₀):  -168627.355382 eV

Our DFT code, spin-polarised r²SCAN+U with U in eV of Eu 8.31, polymorph S876, seeded moments: last state (some lines and columns)
Crystal: 60 atoms, lattice volume = 877.572 Å³
Starting moments: Σ|m| = 27.65 μB on 4 of 60 sites
SCF iter   1: dr2=1.35e2  M=28.000 μB ∫|m|=29.019 μB
SCF iter   2: dr2=5.34e1  M=28.000 μB ∫|m|=28.679 μB
SCF iter  10: F=-168627.314604 eV  dr2=6.18e-5  M=28.000 μB ∫|m|=28.518 μB
SCF iter  18: F=-168627.355382 eV  dr2=5.06e-7  M=28.000 μB ∫|m|=28.504 μB
SCF converged after 18 iterations
Magnetization: 28.0000 μB (312.0000 up, 284.0000 down)
Absolute magnetization: 28.5043 μB (∫|ρ↑−ρ↓|, with the PAW one-centre terms)
E sigma→0 (E₀):  -168627.355382 eV

Our DFT code, spin-polarised r²SCAN+U with U in eV of Eu 2.34 (matched to HSE06), polymorph S929, seeded moments: free atoms (some lines and columns)
Crystal: 60 atoms, lattice volume = 898.736 Å³
Starting moments: Σ|m| = 28 μB on 4 of 60 sites
SCF iter   1: F=-166683.513245 eV  dr2=2.02e3  M=11.125 μB ∫|m|=12.468 μB
SCF iter   2: F=-165902.560930 eV  dr2=2.50e3  M=7.617 μB ∫|m|=8.643 μB
SCF iter  35: F=-168567.336440 eV  dr2=6.41e1  M=26.122 μB ∫|m|=26.572 μB
SCF iter  69: F=-168628.142895 eV  dr2=1.60e-5  M=28.000 μB ∫|m|=28.450 μB
SCF converged after 69 iterations
Magnetization: 28.0000 μB (312.0000 up, 284.0000 down)
Absolute magnetization: 28.4510 μB (∫|ρ↑−ρ↓|, with the PAW one-centre terms)
E sigma→0 (E₀):  -168628.142895 eV

Our DFT code, spin-polarised r²SCAN+U with U in eV of Eu 2.34 (matched to HSE06), polymorph S929, seeded moments: nominal charges (some lines and columns)
Crystal: 60 atoms, lattice volume = 898.736 Å³
Starting moments: Σ|m| = 26.6 μB on 4 of 60 sites
SCF iter   1: dr2=2.05e3  M=10.795 μB ∫|m|=12.122 μB
SCF iter   2: dr2=2.65e3  M=4.939 μB ∫|m|=5.949 μB
SCF iter  41: F=-168585.494516 eV  dr2=4.48e1  M=27.362 μB ∫|m|=27.689 μB
SCF iter  80: F=-168628.142895 eV  dr2=2.76e-5  M=28.000 μB ∫|m|=28.450 μB
SCF converged after 80 iterations
Magnetization: 28.0000 μB (312.0000 up, 284.0000 down)
Absolute magnetization: 28.4510 μB (∫|ρ↑−ρ↓|, with the PAW one-centre terms)
E sigma→0 (E₀):  -168628.142895 eV

Our DFT code, spin-polarised r²SCAN+U with U in eV of Eu 2.34 (matched to HSE06), polymorph S929, seeded moments: last state (some lines and columns)
Crystal: 60 atoms, lattice volume = 898.736 Å³
Starting moments: Σ|m| = 27.89 μB on 4 of 60 sites
SCF iter   1: dr2=1.90e3  M=12.325 μB ∫|m|=13.594 μB
SCF iter   2: dr2=2.49e3  M=7.651 μB ∫|m|=8.783 μB
SCF iter  15: F=-168626.687966 eV  dr2=1.96e0  M=27.999 μB ∫|m|=28.445 μB
SCF iter  29: F=-168628.142896 eV  dr2=1.23e-5  M=28.000 μB ∫|m|=28.450 μB
SCF converged after 29 iterations
Magnetization: 28.0000 μB (312.0000 up, 284.0000 down)
Absolute magnetization: 28.4510 μB (∫|ρ↑−ρ↓|, with the PAW one-centre terms)
E sigma→0 (E₀):  -168628.142896 eV

Our DFT code, spin-polarised r²SCAN+U with U in eV of Eu 2.38 (matched to HSE06), polymorph S990, seeded moments: free atoms (some lines and columns)
Crystal: 60 atoms, lattice volume = 893.124 Å³
Starting moments: Σ|m| = 28 μB on 4 of 60 sites
SCF iter   1: F=-166112.476392 eV  dr2=2.59e3  M=7.549 μB ∫|m|=9.080 μB
SCF iter   2: F=-164861.988675 eV  dr2=3.44e3  M=0.522 μB ∫|m|=2.001 μB
SCF iter  12: F=-168627.659005 eV  dr2=7.04e-1  M=28.000 μB ∫|m|=28.432 μB
SCF iter  23: F=-168628.100112 eV  dr2=6.43e-6  M=28.000 μB ∫|m|=28.439 μB
SCF converged after 23 iterations
Magnetization: 28.0000 μB (312.0000 up, 284.0000 down)
Absolute magnetization: 28.4405 μB (∫|ρ↑−ρ↓|, with the PAW one-centre terms)
E sigma→0 (E₀):  -168628.100112 eV

Our DFT code, spin-polarised r²SCAN+U with U in eV of Eu 2.38 (matched to HSE06), polymorph S990, seeded moments: nominal charges (some lines and columns)
Crystal: 60 atoms, lattice volume = 893.124 Å³
Starting moments: Σ|m| = 26.6 μB on 4 of 60 sites
SCF iter   1: dr2=2.61e3  M=7.446 μB ∫|m|=8.911 μB
SCF iter   2: dr2=3.47e3  M=0.599 μB ∫|m|=2.022 μB
SCF iter  13: F=-168627.159348 eV  dr2=1.32e0  M=28.000 μB ∫|m|=28.399 μB
SCF iter  25: F=-168628.100115 eV  dr2=1.20e-6  M=28.000 μB ∫|m|=28.439 μB
SCF converged after 25 iterations
Magnetization: 28.0000 μB (312.0000 up, 284.0000 down)
Absolute magnetization: 28.4404 μB (∫|ρ↑−ρ↓|, with the PAW one-centre terms)
E sigma→0 (E₀):  -168628.100115 eV

Our DFT code, spin-polarised r²SCAN+U with U in eV of Eu 2.38 (matched to HSE06), polymorph S990, seeded moments: last state (some lines and columns)
Crystal: 60 atoms, lattice volume = 893.124 Å³
Starting moments: Σ|m| = 27.88 μB on 4 of 60 sites
SCF iter   1: dr2=2.47e3  M=8.001 μB ∫|m|=9.681 μB
SCF iter   2: dr2=3.36e3  M=0.269 μB ∫|m|=1.782 μB
SCF iter  13: F=-168627.869627 eV  dr2=3.44e-1  M=28.000 μB ∫|m|=28.418 μB
SCF iter  24: F=-168628.100115 eV  dr2=2.57e-7  M=28.000 μB ∫|m|=28.439 μB
SCF converged after 24 iterations
Magnetization: 28.0000 μB (312.0000 up, 284.0000 down)
Absolute magnetization: 28.4405 μB (∫|ρ↑−ρ↓|, with the PAW one-centre terms)
E sigma→0 (E₀):  -168628.100115 eV
